# A shear to the peak of the stress for F2-1: MgHg2B12O21

Its self-consistent runs, the preliminary ones and those for corrections included. Energies and band edges depend on the cutoff and k-points, and different programs and functionals share no zero. A gap that is reported also takes in k-points off these meshes
| Program | Functional | Cutoff (eV) | Cell | Å³/atom | k-points | Energy (eV) | Band edges on its mesh (eV) | Pressure (GPa) | Largest force (eV/Å) |
| --- | --- | --- | --- | --- | --- | --- | --- | --- | --- |
| Our DFT code | r2scan+rvv10 | 500 | Mg1Hg2B12O21 | 9.353 | 6 | −43416.04416 | 5.4319 8.6093 | −0.004 | 0.0080 |
| Our DFT code | r2scan+rvv10 | 500 | Mg1Hg2B12O21 | 9.353 | 19 | −43416.04424 | 5.4319 8.6093 | −0.004 | 0.0080 |
| Our DFT code | r2scan+rvv10 | 500 | Mg1Hg2B12O21 | 9.353 | 26 | −43416.03948 | 5.4319 8.6043 | −0.024 | 0.0012 |
| Our DFT code | r2scan+rvv10 | 500 | Mg1Hg2B12O21 | 9.446 | 26 | −43416.00971 | 5.3143 8.4828 | −1.316 | 0.0016 |
| Our DFT code | r2scan+rvv10 | 500 | Mg1Hg2B12O21 | 9.446 | 26 | −43416.00962 | 5.3143 8.4828 | −1.315 | 0.0015 |
| Our DFT code | r2scan+rvv10 | 500 | Mg1Hg2B12O21 | 9.446 | 26 | −43416.01879 | 5.2912 8.4257 | −0.948 | 0.0013 |
| Our DFT code | r2scan+rvv10 | 500 | Mg1Hg2B12O21 | 9.353 | 26 | −43416.02867 | 5.4320 8.6058 | −0.008 | 0.0017 |
| Our DFT code | r2scan+rvv10 | 500 | Mg1Hg2B12O21 | 9.353 | 26 | −43416.03650 | 5.4320 8.6045 | −0.027 | 0.0012 |
| Our DFT code | r2scan+rvv10 | 500 | Mg1Hg2B12O21 | 9.351 | 26 | −43416.03949 | 5.4349 8.6077 | 0.001 | 0.0012 |
| Our DFT code | r2scan+rvv10 | 500 | Mg1Hg2B12O21 | 9.344 | 26 | −43415.96904 | 5.4455 8.6212 | 0.009 | 0.0022 |
| Our DFT code | r2scan+rvv10 | 500 | Mg1Hg2B12O21 | 9.345 | 26 | −43415.96904 | 5.4440 8.6197 | 0.001 | 0.0011 |
| Our DFT code | r2scan+rvv10 | 500 | Mg1Hg2B12O21 | 9.338 | 26 | −43415.75090 | 5.4563 8.6299 | −0.208 | 0.0019 |
| Our DFT code | r2scan+rvv10 | 500 | Mg1Hg2B12O21 | 9.321 | 26 | −43415.75085 | 5.4796 8.6574 | −0.004 | 0.0006 |
| Our DFT code | r2scan+rvv10 | 500 | Mg1Hg2B12O21 | 9.297 | 26 | −43415.41118 | 5.5115 8.6684 | −0.543 | 0.0013 |
| Our DFT code | r2scan+rvv10 | 500 | Mg1Hg2B12O21 | 9.250 | 26 | −43415.48721 | 5.6408 8.7530 | −1.784 | 0.0010 |
| Our DFT code | r2scan+rvv10 | 500 | Mg1Hg2B12O21 | 8.792 | 26 | −43415.32067 | 6.2892 9.6815 | 4.702 | 0.0004 |
| Our DFT code | r2scan+rvv10 | 500 | Mg1Hg2B12O21 | 9.119 | 26 | −43415.51349 | 5.8231 9.0201 | −0.073 | 0.0015 |
| Our DFT code | r2scan+rvv10 | 500 | Mg1Hg2B12O21 | 9.115 | 26 | −43415.51326 | 5.8283 9.0269 | −0.001 | 0.0014 |
| Our DFT code | r2scan+rvv10 | 500 | Mg1Hg2B12O21 | 9.333 | 26 | −43415.87680 | 5.4622 8.6402 | 0.040 | 0.0012 |
| Our DFT code | r2scan+rvv10 | 500 | Mg1Hg2B12O21 | 9.336 | 26 | −43415.87688 | 5.4579 8.6354 | 0.001 | 0.0018 |
| Our DFT code | r2scan+rvv10 | 500 | Mg1Hg2B12O21 | 9.218 | 26 | −43415.58524 | 5.6227 8.8223 | 0.776 | 0.0016 |
| Our DFT code | r2scan+rvv10 | 500 | Mg1Hg2B12O21 | 9.289 | 26 | −43415.59338 | 5.5222 8.6994 | 0.049 | 0.0018 |
| Our DFT code | r2scan+rvv10 | 500 | Mg1Hg2B12O21 | 9.294 | 26 | −43415.59367 | 5.5166 8.6930 | 0.000 | 0.0018 |
| Our DFT code | r2scan+rvv10 | 500 | Mg1Hg2B12O21 | 9.307 | 26 | −43415.67582 | 5.4985 8.6763 | 0.018 | 0.0020 |
| Our DFT code | r2scan+rvv10 | 500 | Mg1Hg2B12O21 | 9.309 | 26 | −43415.67590 | 5.4964 8.6731 | −0.007 | 0.0018 |
| Our DFT code | r2scan+rvv10 | 500 | Mg1Hg2B12O21 | 9.280 | 26 | −43415.50537 | 5.5340 8.7071 | −0.072 | 0.0074 |
| Our DFT code | r2scan+rvv10 | 500 | Mg1Hg2B12O21 | 9.273 | 26 | −43415.50504 | 5.5434 8.7215 | 0.033 | 0.0090 |
| Our DFT code | r2scan+rvv10 | 500 | Mg1Hg2B12O21 | 9.275 | 26 | −43415.50510 | 5.5406 8.7172 | −0.017 | 0.0074 |
